# A search for the whole electrode reaction for S1: Lu2Cr3I12F3

Its self-consistent runs, the preliminary ones and those for corrections included. Energies and band edges depend on the cutoff and k-points, and different programs and functionals share no zero
| Program | Functional | Cutoff (eV) | Cell | Å³/atom | k-points | Energy (eV) | Pressure (GPa) | Largest force (eV/Å) |
| --- | --- | --- | --- | --- | --- | --- | --- | --- |
| VASP | r2scan+rvv10 (spin) | 500 | Cr2I6 | 38.017 | 4 | −184.02328 |  | 0.0272 |
| VASP | r2scan+rvv10 (spin) | 600 | Cr2I6 | 34.283 | 4 | −184.17204 | 0.036 | 0.0084 |
| VASP | r2scan+rvv10 (spin) | 600 | Cr2I6 | 34.304 | 4 | −184.17276 | 0.004 | 0.0015 |
| VASP | r2scan+rvv10 (spin) | 500 | Cr2I6 | 34.304 | 4 | −184.08485 |  | 0.0154 |
| VASP | r2scan+rvv10 (spin) | 500 | Cr2I6 | 34.304 | 4 | −184.13280 |  | 0.0036 |
| VASP | r2scan+rvv10 (spin) | 500 | Cr4I12 | 34.304 | 4 | −368.24765 |  | 0.0143 |
| VASP | r2scan+rvv10 (spin) | 500 | Cr2I6 | 34.304 | 8 | −184.13036 |  | 0.0064 |
| VASP | r2scan+rvv10 (spin) | 500 | Cr4I12 | 34.304 | 4 | −368.16455 |  | 0.0209 |
| VASP | r2scan+rvv10 (spin) | 600 | Cr2I6 | 34.304 | 18 | −184.16896 | 0.007 | 0.0025 |
| VASP | r2scan+rvv10 (spin) | 500 | Cr2I6 | 38.017 | 14 | −184.02242 |  | 0.0258 |
| VASP | r2scan+rvv10 (spin) | 500 | Cr2I6 | 38.017 | 14 | −183.98280 |  | 0.0087 |
| VASP | r2scan+rvv10 (spin) | 500 | Cr4I12 | 38.017 | 8 | −368.03999 |  | 0.0269 |
| VASP | r2scan+rvv10 (spin) | 500 | Lu4F12 | 11.794 | 10 | −253.84301 |  | 0.1122 |
| VASP | r2scan+rvv10 | 600 | Lu4F12 | 11.367 | 10 | −253.97538 | 0.053 | 0.0109 |
| VASP | r2scan+rvv10 | 600 | Lu4F12 | 11.374 | 10 | −253.97363 | −0.239 | 0.0109 |
| VASP | r2scan+rvv10 | 600 | Lu4F12 | 11.374 | 30 | −253.97391 | −0.344 | 0.0108 |
| VASP | r2scan+rvv10 (spin) | 500 | Lu2I6 | 43.839 | 4 | −232.92899 |  | 0.0352 |
| VASP | r2scan+rvv10 | 600 | Lu2I6 | 40.850 | 4 | −232.99823 | −0.004 | 0.0019 |
| VASP | r2scan+rvv10 | 600 | Lu2I6 | 40.850 | 14 | −232.99900 | −0.018 | 0.0018 |
| VASP | r2scan+rvv10 (spin) | 500 | Cr2I6 | 38.572 | 10 | −183.99673 |  | 0.0226 |
| VASP | r2scan+rvv10 (spin) | 600 | Cr2I6 | 34.518 | 7 | −184.16519 | −0.006 | 0.0035 |
| VASP | r2scan+rvv10 (spin) | 600 | Cr2I6 | 34.513 | 7 | −184.16485 | 0.008 | 0.0008 |
| VASP | r2scan+rvv10 (spin) | 500 | Cr2I6 | 34.513 | 10 | −184.08229 |  | 0.0197 |
| VASP | r2scan+rvv10 (spin) | 500 | Cr2I6 | 34.513 | 10 | −184.12446 |  | 0.0043 |
| VASP | r2scan+rvv10 (spin) | 500 | Cr4I12 | 34.513 | 6 | −368.19960 |  | 0.0233 |
| VASP | r2scan+rvv10 (spin) | 500 | Cr2I6 | 34.513 | 11 | −184.12000 |  | 0.0059 |
| VASP | r2scan+rvv10 (spin) | 500 | Cr4I12 | 34.513 | 7 | −368.17442 |  | 0.0215 |
| VASP | r2scan+rvv10 (spin) | 500 | Cr2I6 | 34.513 | 10 | −184.12384 |  | 0.0040 |
| VASP | r2scan+rvv10 (spin) | 500 | Cr4I12 | 34.513 | 6 | −368.24716 |  | 0.0063 |
| VASP | r2scan+rvv10 (spin) | 500 | Cr2I6 | 34.513 | 11 | −184.12416 |  | 0.0025 |
| VASP | r2scan+rvv10 (spin) | 600 | Cr2I6 | 34.513 | 30 | −184.16492 | 0.005 | 0.0025 |
| VASP | r2scan+rvv10 (spin) | 500 | Cr2I6 | 38.572 | 16 | −183.99683 |  | 0.0221 |
| VASP | r2scan+rvv10 (spin) | 500 | Cr2I6 | 38.572 | 16 | −183.95873 |  | 0.0175 |
| VASP | r2scan+rvv10 (spin) | 500 | Cr4I12 | 38.572 | 12 | −367.99665 |  | 0.0225 |
| VASP | r2scan+rvv10 (spin) | 500 | Cr2I6 | 38.572 | 22 | −183.99695 |  | 0.0221 |
| VASP | r2scan+rvv10 (spin) | 500 | Li1F1 | 8.176 | 20 | −13.27824 |  | 0.0000 |
| VASP | r2scan+rvv10 | 600 | Li1F1 | 7.865 | 16 | −13.28396 | 0.098 | 0.0000 |
| VASP | r2scan+rvv10 | 600 | Li1F1 | 7.865 | 56 | −13.28395 | −0.220 | 0.0000 |
| VASP | r2scan+rvv10 (spin) | 500 | Li1I1 | 26.575 | 10 | −31.13830 |  | 0.0000 |
| VASP | r2scan+rvv10 | 600 | Li1I1 | 26.802 | 8 | −31.13117 | −0.007 | 0.0000 |
| VASP | r2scan+rvv10 | 600 | Li1I1 | 26.802 | 20 | −31.14551 | −0.154 | 0.0000 |
| VASP | r2scan+rvv10 (spin) | 500 | Cr1 | 11.287 | 29 | −16.23287 |  | 0.0000 |
| VASP | r2scan+rvv10 | 600 | Cr1 | 11.220 | 72 | −16.24287 | 0.276 | 0.0000 |
| VASP | r2scan+rvv10 (spin) | 500 | Cr1 | 11.220 | 145 | −16.23007 |  | 0.0000 |
| VASP | r2scan+rvv10 | 500 | Cr1 | 11.220 | 145 | −16.23006 |  | 0.0000 |
| VASP | r2scan+rvv10 (spin) | 500 | Cr2 | 11.220 | 85 | −32.76103 |  | 0.0000 |
| VASP | r2scan+rvv10 (spin) | 500 | Cr2 | 11.220 | 333 | −32.45918 |  | 0.0000 |
| VASP | r2scan+rvv10 (spin) | 500 | Cr4 | 11.220 | 45 | −64.91827 |  | 0.0000 |
| VASP | r2scan+rvv10 (spin) | 500 | Cr4 | 11.220 | 115 | −64.92089 |  | 0.0012 |
| VASP | r2scan+rvv10 (spin) | 500 | Cr1 | 12.804 | 120 | −16.06865 |  | 0.0000 |
| VASP | r2scan+rvv10 (spin) | 500 | Cr2 | 12.804 | 70 | −32.92302 |  | 0.0000 |
| VASP | r2scan+rvv10 (spin) | 500 | Cr1 | 12.804 | 125 | −16.07335 |  | 0.0000 |
| VASP | r2scan+rvv10 (spin) | 600 | Cr2 | 12.816 | 44 | −32.94924 | −0.121 | 0.0000 |
| VASP | r2scan+rvv10 (spin) | 600 | Cr2 | 12.816 | 168 | −32.94986 | −0.245 | 0.0000 |
| VASP | r2scan+rvv10 (spin) | 500 | Cr1 | 12.816 | 120 | −16.06650 |  | 0.0000 |
| VASP | r2scan+rvv10 (spin) | 500 | Cr2 | 12.816 | 70 | −32.92281 |  | 0.0000 |
| VASP | r2scan+rvv10 (spin) | 500 | Cr1 | 12.816 | 125 | −16.07122 |  | 0.0000 |
| VASP | r2scan+rvv10 (spin) | 500 | Cr2 | 12.816 | 333 | −32.14680 |  | 0.0000 |
| VASP | r2scan+rvv10 (spin) | 500 | Cr1 | 12.816 | 145 | −16.07361 |  | 0.0000 |
| VASP | r2scan+rvv10 (spin) | 500 | Lu2 | 28.217 | 18 | −74.58426 |  | 0.0000 |
| VASP | r2scan+rvv10 | 600 | Lu2 | 28.793 | 48 | −74.59187 | −0.005 | 0.0000 |
| VASP | r2scan+rvv10 (spin) | 500 | Lu2 | 28.793 | 64 | −74.61984 |  | 0.0000 |
| VASP | r2scan+rvv10 | 500 | Lu2 | 28.793 | 64 | −74.58536 |  | 0.0000 |
| VASP | r2scan+rvv10 (spin) | 600 | Lu2 | 29.134 | 48 | −74.64132 | 0.026 | 0.0000 |
| VASP | r2scan+rvv10 (spin) | 600 | Lu2 | 29.134 | 162 | −74.63943 | −0.089 | 0.0000 |
| VASP | r2scan+rvv10 | 500 | Lu2 | 29.134 | 64 | −74.57357 |  | 0.0000 |
| VASP | r2scan+rvv10 (spin) | 500 | Lu2 | 29.134 | 64 | −74.63115 |  | 0.0000 |
| VASP | r2scan+rvv10 (spin) | 500 | Lu2 | 29.134 | 64 | −74.57999 |  | 0.0000 |
| VASP | r2scan+rvv10 (spin) | 500 | Lu4 | 29.134 | 100 | −149.15100 |  | 0.0017 |
| VASP | r2scan+rvv10 (spin) | 500 | Lu2 | 29.134 | 76 | −74.63325 |  | 0.0000 |
| VASP | r2scan+rvv10 (spin) | 500 | Lu4 | 29.134 | 58 | −149.22666 |  | 0.0703 |
| VASP | r2scan+rvv10 (spin) | 500 | Lu2 | 29.134 | 80 | −74.63306 |  | 0.0000 |
| VASP | r2scan+rvv10 (spin) | 500 | Lu4 | 29.134 | 100 | −149.15021 |  | 0.0038 |
